# Adsorption in HSE06 for F1-1: Lu6GeAu

Its self-consistent runs, the preliminary ones and those for corrections included. Energies and band edges depend on the cutoff and k-points, and different programs and functionals share no zero. A gap that is reported also takes in k-points off these meshes
| Program | Functional | Cutoff (eV) | Cell | Å³/atom | k-points | Energy (eV) | Band edges on its mesh (eV) | Pressure (GPa) | Largest force (eV/Å) |
| --- | --- | --- | --- | --- | --- | --- | --- | --- | --- |
| Our DFT code | r2scan+rvv10 | 500 | Lu24Au4Ge4 | 25.677 | 6 | −423646.01611 |  | −0.590 | 0.0323 |
| Our DFT code | r2scan+rvv10 | 500 | Lu24Au4Ge4 | 25.456 | 16 | −423646.01067 |  | −0.003 | 0.0066 |
| Our DFT code | r2scan+rvv10 | 500 | Lu24Au4Ge4 | 25.456 | 30 | −423646.00811 |  | −0.001 | 0.0124 |
| Our DFT code | r2scan+rvv10 | 500 | Lu24Au4Ge4 | 65.412 | 8 | −423629.52033 |  | −0.488 | 0.3502 |
| Our DFT code | r2scan+rvv10 | 500 | Lu24Au4Ge4H1 | 63.429 | 4 | −423646.71532 |  | −0.504 | 0.3457 |
| Our DFT code | r2scan+rvv10 | 500 | Lu24Au4Ge4 | 65.412 | 4 | −423629.56275 |  | −0.495 | 0.3324 |
| Our DFT code | r2scan+rvv10 | 500 | Lu24Au4Ge4H1 | 63.429 | 4 | −423646.68693 |  | −0.524 | 0.3300 |
| Our DFT code | r2scan+rvv10 | 500 | Lu24Au4Ge4 | 65.412 | 4 | −423629.56276 |  | −0.495 | 0.3324 |
| Our DFT code | r2scan+rvv10 | 500 | Lu24Au4Ge4H1 | 63.429 | 4 | −423646.37362 |  | −0.500 | 0.3807 |
| Our DFT code | r2scan+rvv10 | 500 | Lu24Au4Ge4H1 | 63.429 | 4 | −423646.37133 |  | −0.505 | 0.3429 |
| Our DFT code | r2scan+rvv10 | 500 | Lu24Au4Ge4H1 | 63.429 | 7 | −423646.72055 |  | −0.497 | 0.3693 |
| Our DFT code | r2scan+rvv10 | 500 | Lu24Au4Ge4 | 65.412 | 6 | −423629.55438 |  | −0.494 | 0.3506 |
| Our DFT code | r2scan+rvv10 | 500 | Lu24Au4Ge4H1 | 63.429 | 7 | −423646.70257 |  | −0.494 | 0.4069 |
| Our DFT code | r2scan+rvv10 | 500 | Lu24Au4Ge4 | 65.412 | 6 | −423629.55439 |  | −0.494 | 0.3506 |
| Our DFT code | r2scan+rvv10 | 500 | Lu24Au4Ge4H1 | 63.429 | 14 | −423646.70768 |  | −0.495 | 0.3680 |
| Our DFT code | r2scan+rvv10 | 500 | Lu24Au4Ge4 | 65.412 | 12 | −423629.54212 |  | −0.490 | 0.3482 |
| Our DFT code | r2scan+rvv10 | 500 | Lu24Au4Ge4H1 | 63.429 | 14 | −423646.69780 |  | −0.491 | 0.4051 |
| Our DFT code | r2scan+rvv10 | 500 | Lu24Au4Ge4 | 65.412 | 12 | −423629.54213 |  | −0.490 | 0.3482 |
| Our DFT code | r2scan+rvv10 | 500 | H2 | 975.000 | 1 | −31.80139 | −10.7587 0.1264 | 0.000 | 0.0089 |
| Our DFT code | hse06+d4 | 420 | Lu24Au4Ge4 | 65.412 | 4 | −423371.46061 |  |  | 0.3541 |
| Our DFT code | hse06+d4 | 420 | Lu24Au4Ge4H1 | 63.429 | 4 | −423388.70293 |  |  | 0.4129 |
| Our DFT code | r2scan+rvv10 | 500 | Lu24Au4Ge4H1 | 63.429 | 4 | −423646.73115 |  |  | 0.3494 |
| Our DFT code | r2scan+rvv10 | 500 | Lu24Au4Ge4H1 | 63.429 | 14 | −423646.70768 |  |  | 0.3680 |
| Our DFT code | r2scan+rvv10 | 500 | Lu24Au4Ge4 | 65.412 | 4 | −423629.56275 |  |  | 0.3324 |
| Our DFT code | r2scan+rvv10 | 500 | Lu24Au4Ge4 | 65.412 | 12 | −423629.54212 |  |  | 0.3482 |
| Our DFT code | hse06+d4 | 420 | H2 | 975.000 | 1 | −31.79663 | −11.5705 −0.0797 |  | 0.1289 |
